# Thermoelectric transport: LiGaPdI4, polymorph S41

The nominal charges in LiGaPdI4 are Li +1, Ga +1, Pd +2 and I -1.

Seebeck coefficient from the bands alone at 300 K, by net doping, for S41 with a gap of 1.81 eV, in μV/K (VASP, r²SCAN without spin–orbit coupling; BoltzTraP2; ± is the largest change with a tenth of the k-points left out)
| State | Carriers | 10¹⁸ per cm³ | 10¹⁹ | 10²⁰ | 10¹⁹, with the rate following the density of states |
| --- | --- | --- | --- | --- | --- |
| S41 | holes | +542 | +345 ± 1 | +163 | +282 |
| S41 | electrons | −477 | −282 ± 1 | −119 | −226 |

No power factor or zT
Neither is given for holes and electrons, since their scattering wasn't calculated.
